# Phonons of S37 in DFT: Sr3Sn2Mo7O28

Calculated with VASP (r²SCAN+rVV10) and phonopy.

## The displacements

| Run | Atom | Displacement (Å) | Energy above the undisplaced cell (meV) | Restoring force over displacement (eV/Å²) | Electronic steps |
| --- | --- | --- | --- | --- | --- |
| 1 | O 1 | 0.0128 −0.0153 −0.0001 | 1.28 | 6.366 | 12 |
| 2 | O 1 | 0.0152 0.0130 0.0000 | 2.80 | 14.127 | 12 |
| 3 | O 1 | 0.0037 0.0006 0.0197 | 6.51 | 32.744 | 12 |
| 4 | O 3 | 0.0128 −0.0153 −0.0001 | 8.08 | 40.701 | 12 |
| 5 | O 3 | 0.0152 0.0130 0.0000 | 1.27 | 6.646 | 12 |
| 6 | O 3 | 0.0037 0.0006 0.0197 | 1.68 | 8.208 | 12 |
| 7 | O 5 | 0.0128 −0.0153 −0.0001 | 1.19 | 6.056 | 12 |
| 8 | O 5 | 0.0152 0.0130 0.0000 | 1.46 | 7.220 | 12 |
| 9 | O 5 | 0.0037 0.0006 0.0197 | 6.82 | 34.420 | 12 |
| 10 | O 7 | 0.0128 −0.0153 −0.0001 | 4.06 | 20.255 | 12 |
| 11 | O 7 | 0.0152 0.0130 0.0000 | 1.62 | 7.798 | 12 |
| 12 | O 7 | 0.0037 0.0006 0.0197 | 3.72 | 18.852 | 12 |
| 13 | O 9 | 0.0128 −0.0153 −0.0001 | 3.12 | 15.720 | 12 |
| 14 | O 9 | 0.0152 0.0130 0.0000 | 1.00 | 4.892 | 12 |
| 15 | O 9 | 0.0037 0.0006 0.0197 | 6.26 | 31.037 | 12 |
| 16 | O 11 | 0.0128 −0.0153 −0.0001 | 6.62 | 33.379 | 13 |
| 17 | O 11 | 0.0152 0.0130 0.0000 | 2.56 | 12.530 | 12 |
| 18 | O 11 | 0.0037 0.0006 0.0197 | 1.76 | 8.998 | 12 |
| 19 | O 13 | 0.0128 −0.0153 −0.0001 | 6.09 | 30.407 | 12 |
| 20 | O 13 | 0.0152 0.0130 0.0000 | 2.31 | 11.797 | 12 |
| 21 | O 13 | 0.0037 0.0006 0.0197 | 1.98 | 9.852 | 12 |
| 22 | O 15 | 0.0128 −0.0153 −0.0001 | 1.40 | 6.941 | 12 |
| 23 | O 15 | 0.0152 0.0130 0.0000 | 6.86 | 33.469 | 12 |
| 24 | O 15 | 0.0037 0.0006 0.0197 | 1.31 | 6.346 | 12 |
| 25 | O 17 | 0.0128 −0.0153 −0.0001 | 1.33 | 6.710 | 12 |
| 26 | O 17 | 0.0152 0.0130 0.0000 | 7.08 | 36.299 | 12 |
| 27 | O 17 | 0.0037 0.0006 0.0197 | 1.35 | 6.786 | 12 |
| 28 | O 19 | 0.0128 −0.0153 −0.0001 | 3.20 | 15.821 | 12 |
| 29 | O 19 | 0.0152 0.0130 0.0000 | 0.94 | 4.695 | 12 |
| 30 | O 19 | 0.0037 0.0006 0.0197 | 5.12 | 25.160 | 12 |
| 31 | O 21 | 0.0128 −0.0153 −0.0001 | 5.29 | 26.136 | 12 |
| 32 | O 21 | 0.0152 0.0130 0.0000 | 2.58 | 12.519 | 12 |
| 33 | O 21 | 0.0037 0.0006 0.0197 | 2.16 | 10.689 | 12 |
| 34 | O 23 | 0.0128 −0.0153 −0.0001 | 2.29 | 10.865 | 12 |
| 35 | O 23 | 0.0152 0.0130 0.0000 | 6.55 | 33.224 | 12 |
| 36 | O 23 | 0.0037 0.0006 0.0197 | 0.87 | 4.451 | 12 |
| 37 | O 25 | 0.0128 −0.0153 −0.0001 | 4.36 | 21.807 | 12 |
| 38 | O 25 | 0.0152 0.0130 0.0000 | 1.51 | 7.716 | 12 |
| 39 | O 25 | 0.0037 0.0006 0.0197 | 3.44 | 17.160 | 12 |
| 40 | O 27 | 0.0128 −0.0153 −0.0001 | 1.82 | 9.262 | 12 |
| 41 | O 27 | 0.0152 0.0130 0.0000 | 6.86 | 33.628 | 12 |
| 42 | O 27 | 0.0037 0.0006 0.0197 | 1.29 | 6.040 | 12 |
| 43 | O 29 | 0.0128 −0.0153 −0.0001 | 5.57 | 27.661 | 12 |
| 44 | O 29 | 0.0152 0.0130 0.0000 | 1.85 | 9.414 | 12 |
| 45 | O 29 | 0.0037 0.0006 0.0197 | 2.13 | 10.560 | 12 |
| 46 | O 31 | 0.0128 −0.0153 −0.0001 | 5.38 | 26.938 | 12 |
| 47 | O 31 | 0.0152 0.0130 0.0000 | 2.27 | 11.743 | 12 |
| 48 | O 31 | 0.0037 0.0006 0.0197 | 2.12 | 10.448 | 12 |
| 49 | O 33 | 0.0128 −0.0153 −0.0001 | 0.72 | 3.807 | 12 |
| 50 | O 33 | 0.0152 0.0130 0.0000 | 1.86 | 9.197 | 12 |
| 51 | O 33 | 0.0037 0.0006 0.0197 | 7.98 | 39.132 | 12 |
| 52 | O 35 | 0.0128 −0.0153 −0.0001 | 2.65 | 13.403 | 12 |
| 53 | O 35 | 0.0152 0.0130 0.0000 | 1.26 | 6.350 | 12 |
| 54 | O 35 | 0.0037 0.0006 0.0197 | 6.09 | 30.854 | 12 |
| 55 | O 37 | 0.0128 −0.0153 −0.0001 | 1.10 | 5.253 | 12 |
| 56 | O 37 | 0.0152 0.0130 0.0000 | 1.23 | 6.355 | 12 |
| 57 | O 37 | 0.0037 0.0006 0.0197 | 9.12 | 46.462 | 12 |
| 58 | O 39 | 0.0128 −0.0153 −0.0001 | 1.23 | 5.855 | 12 |
| 59 | O 39 | 0.0152 0.0130 0.0000 | 1.60 | 8.053 | 12 |
| 60 | O 39 | 0.0037 0.0006 0.0197 | 6.92 | 34.906 | 12 |
| 61 | O 41 | 0.0128 −0.0153 −0.0001 | 5.63 | 28.682 | 12 |
| 62 | O 41 | 0.0152 0.0130 0.0000 | 2.39 | 12.042 | 12 |
| 63 | O 41 | 0.0037 0.0006 0.0197 | 1.45 | 7.223 | 12 |
| 64 | O 43 | 0.0128 −0.0153 −0.0001 | 2.05 | 10.097 | 12 |
| 65 | O 43 | 0.0152 0.0130 0.0000 | 6.14 | 30.333 | 12 |
| 66 | O 43 | 0.0037 0.0006 0.0197 | 1.10 | 5.450 | 12 |
| 67 | O 45 | 0.0128 −0.0153 −0.0001 | 6.41 | 32.260 | 12 |
| 68 | O 45 | 0.0152 0.0130 0.0000 | 2.40 | 12.123 | 12 |
| 69 | O 45 | 0.0037 0.0006 0.0197 | 0.97 | 5.112 | 13 |
| 70 | O 47 | 0.0128 −0.0153 −0.0001 | 2.44 | 12.657 | 12 |
| 71 | O 47 | 0.0152 0.0130 0.0000 | 2.71 | 13.294 | 12 |
| 72 | O 47 | 0.0037 0.0006 0.0197 | 5.42 | 27.214 | 12 |
| 73 | O 49 | 0.0128 −0.0153 −0.0001 | 1.78 | 8.938 | 12 |
| 74 | O 49 | 0.0152 0.0130 0.0000 | 7.13 | 35.838 | 12 |
| 75 | O 49 | 0.0037 0.0006 0.0197 | 1.07 | 5.068 | 12 |
| 76 | O 51 | 0.0128 −0.0153 −0.0001 | 0.86 | 4.422 | 12 |
| 77 | O 51 | 0.0152 0.0130 0.0000 | 7.99 | 39.965 | 12 |
| 78 | O 51 | 0.0037 0.0006 0.0197 | 0.91 | 4.584 | 12 |
| 79 | O 53 | 0.0128 −0.0153 −0.0001 | 6.54 | 32.054 | 12 |
| 80 | O 53 | 0.0152 0.0130 0.0000 | 2.51 | 12.480 | 12 |
| 81 | O 53 | 0.0037 0.0006 0.0197 | 1.04 | 5.036 | 12 |
| 82 | O 55 | 0.0128 −0.0153 −0.0001 | 2.76 | 14.044 | 12 |
| 83 | O 55 | 0.0152 0.0130 0.0000 | 2.25 | 11.294 | 12 |
| 84 | O 55 | 0.0037 0.0006 0.0197 | 5.34 | 26.522 | 12 |
| 85 | Sr 57 | 0.0128 −0.0153 −0.0001 | 1.42 | 7.134 | 12 |
| 86 | Sr 57 | 0.0152 0.0130 0.0000 | 1.61 | 8.048 | 12 |
| 87 | Sr 57 | 0.0037 0.0006 0.0197 | 1.37 | 6.642 | 12 |
| 88 | Sr 59 | 0.0128 −0.0153 −0.0001 | 1.29 | 6.483 | 12 |
| 89 | Sr 59 | 0.0152 0.0130 0.0000 | 1.59 | 7.959 | 12 |
| 90 | Sr 59 | 0.0037 0.0006 0.0197 | 1.21 | 6.029 | 12 |
| 91 | Sr 61 | 0.0128 −0.0153 −0.0001 | 1.13 | 5.838 | 12 |
| 92 | Sr 61 | 0.0152 0.0130 0.0000 | 1.32 | 6.359 | 12 |
| 93 | Sr 61 | 0.0037 0.0006 0.0197 | 1.00 | 5.428 | 12 |
| 94 | Mo 63 | 0.0128 −0.0153 −0.0001 | 12.51 | 62.462 | 12 |
| 95 | Mo 63 | 0.0152 0.0130 0.0000 | 12.00 | 59.718 | 12 |
| 96 | Mo 63 | 0.0037 0.0006 0.0197 | 11.28 | 57.072 | 12 |
| 97 | Mo 65 | 0.0128 −0.0153 −0.0001 | 12.13 | 60.906 | 12 |
| 98 | Mo 65 | 0.0152 0.0130 0.0000 | 12.34 | 62.360 | 12 |
| 99 | Mo 65 | 0.0037 0.0006 0.0197 | 11.26 | 57.151 | 10 |
| 100 | Mo 67 | 0.0128 −0.0153 −0.0001 | 11.91 | 59.187 | 12 |
| 101 | Mo 67 | 0.0152 0.0130 0.0000 | 12.29 | 61.799 | 12 |
| 102 | Mo 67 | 0.0037 0.0006 0.0197 | 12.67 | 62.352 | 12 |
| 103 | Mo 69 | 0.0128 −0.0153 −0.0001 | 11.90 | 60.092 | 12 |
| 104 | Mo 69 | 0.0152 0.0130 0.0000 | 10.93 | 54.068 | 12 |
| 105 | Mo 69 | 0.0037 0.0006 0.0197 | 12.53 | 62.252 | 12 |
| 106 | Mo 71 | 0.0128 −0.0153 −0.0001 | 11.68 | 59.006 | 12 |
| 107 | Mo 71 | 0.0152 0.0130 0.0000 | 11.46 | 57.185 | 12 |
| 108 | Mo 71 | 0.0037 0.0006 0.0197 | 13.07 | 66.140 | 12 |
| 109 | Mo 73 | 0.0128 −0.0153 −0.0001 | 12.74 | 63.355 | 12 |
| 110 | Mo 73 | 0.0152 0.0130 0.0000 | 11.72 | 58.203 | 12 |
| 111 | Mo 73 | 0.0037 0.0006 0.0197 | 11.08 | 54.625 | 12 |
| 112 | Mo 75 | 0.0128 −0.0153 −0.0001 | 11.61 | 57.115 | 12 |
| 113 | Mo 75 | 0.0152 0.0130 0.0000 | 11.46 | 57.820 | 12 |
| 114 | Mo 75 | 0.0037 0.0006 0.0197 | 12.52 | 63.437 | 12 |
| 115 | Sn 77 | 0.0128 −0.0153 −0.0001 | 4.85 | 24.978 | 12 |
| 116 | Sn 77 | 0.0152 0.0130 0.0000 | 5.21 | 26.506 | 12 |
| 117 | Sn 77 | 0.0037 0.0006 0.0197 | 5.71 | 28.713 | 12 |
| 118 | Sn 79 | 0.0128 −0.0153 −0.0001 | 4.74 | 23.420 | 12 |
| 119 | Sn 79 | 0.0152 0.0130 0.0000 | 5.15 | 26.020 | 12 |
| 120 | Sn 79 | 0.0037 0.0006 0.0197 | 5.29 | 26.752 | 12 |
| 121 | O 1 | −0.0128 0.0153 0.0001 | 1.24 | 6.302 | 12 |
| 122 | O 1 | −0.0152 −0.0130 −0.0000 | 2.93 | 14.497 | 12 |
| 123 | O 1 | −0.0037 −0.0006 −0.0197 | 6.61 | 32.909 | 12 |
| 124 | O 3 | −0.0128 0.0153 0.0001 | 7.58 | 37.652 | 12 |
| 125 | O 3 | −0.0152 −0.0130 −0.0000 | 1.34 | 6.463 | 12 |
| 126 | O 3 | −0.0037 −0.0006 −0.0197 | 1.63 | 8.358 | 12 |
| 127 | O 5 | −0.0128 0.0153 0.0001 | 1.24 | 6.033 | 12 |
| 128 | O 5 | −0.0152 −0.0130 −0.0000 | 1.43 | 7.222 | 12 |
| 129 | O 5 | −0.0037 −0.0006 −0.0197 | 7.08 | 35.065 | 12 |
| 130 | O 7 | −0.0128 0.0153 0.0001 | 4.22 | 21.129 | 12 |
| 131 | O 7 | −0.0152 −0.0130 −0.0000 | 1.58 | 8.153 | 12 |
| 132 | O 7 | −0.0037 −0.0006 −0.0197 | 3.64 | 18.035 | 12 |
| 133 | O 9 | −0.0128 0.0153 0.0001 | 3.20 | 15.919 | 12 |
| 134 | O 9 | −0.0152 −0.0130 −0.0000 | 0.98 | 5.043 | 12 |
| 135 | O 9 | −0.0037 −0.0006 −0.0197 | 6.56 | 33.091 | 12 |
| 136 | O 11 | −0.0128 0.0153 0.0001 | 6.29 | 31.156 | 12 |
| 137 | O 11 | −0.0152 −0.0130 −0.0000 | 2.43 | 12.415 | 12 |
| 138 | O 11 | −0.0037 −0.0006 −0.0197 | 1.89 | 9.273 | 12 |
| 139 | O 13 | −0.0128 0.0153 0.0001 | 6.50 | 32.630 | 12 |
| 140 | O 13 | −0.0152 −0.0130 −0.0000 | 2.42 | 11.790 | 12 |
| 141 | O 13 | −0.0037 −0.0006 −0.0197 | 1.93 | 9.636 | 12 |
| 142 | O 15 | −0.0128 0.0153 0.0001 | 1.40 | 7.081 | 12 |
| 143 | O 15 | −0.0152 −0.0130 −0.0000 | 7.16 | 36.691 | 12 |
| 144 | O 15 | −0.0037 −0.0006 −0.0197 | 1.21 | 6.205 | 12 |
| 145 | O 17 | −0.0128 0.0153 0.0001 | 1.33 | 6.664 | 12 |
| 146 | O 17 | −0.0152 −0.0130 −0.0000 | 6.79 | 33.125 | 12 |
| 147 | O 17 | −0.0037 −0.0006 −0.0197 | 1.38 | 6.871 | 12 |
| 148 | O 19 | −0.0128 0.0153 0.0001 | 3.23 | 16.358 | 12 |
| 149 | O 19 | −0.0152 −0.0130 −0.0000 | 0.94 | 4.672 | 12 |
| 150 | O 19 | −0.0037 −0.0006 −0.0197 | 5.02 | 25.585 | 12 |
| 151 | O 21 | −0.0128 0.0153 0.0001 | 5.41 | 27.345 | 12 |
| 152 | O 21 | −0.0152 −0.0130 −0.0000 | 2.56 | 13.174 | 12 |
| 153 | O 21 | −0.0037 −0.0006 −0.0197 | 2.12 | 10.686 | 12 |
| 154 | O 23 | −0.0128 0.0153 0.0001 | 2.15 | 11.313 | 12 |
| 155 | O 23 | −0.0152 −0.0130 −0.0000 | 6.28 | 31.030 | 12 |
| 156 | O 23 | −0.0037 −0.0006 −0.0197 | 0.90 | 4.386 | 12 |
| 157 | O 25 | −0.0128 0.0153 0.0001 | 4.16 | 20.805 | 12 |
| 158 | O 25 | −0.0152 −0.0130 −0.0000 | 1.53 | 7.451 | 12 |
| 159 | O 25 | −0.0037 −0.0006 −0.0197 | 3.54 | 17.785 | 12 |
| 160 | O 27 | −0.0128 0.0153 0.0001 | 1.97 | 9.741 | 12 |
| 161 | O 27 | −0.0152 −0.0130 −0.0000 | 7.10 | 36.290 | 12 |
| 162 | O 27 | −0.0037 −0.0006 −0.0197 | 1.12 | 5.995 | 12 |
| 163 | O 29 | −0.0128 0.0153 0.0001 | 5.84 | 29.397 | 12 |
| 164 | O 29 | −0.0152 −0.0130 −0.0000 | 1.88 | 9.222 | 12 |
| 165 | O 29 | −0.0037 −0.0006 −0.0197 | 2.16 | 10.899 | 12 |
| 166 | O 31 | −0.0128 0.0153 0.0001 | 5.12 | 25.606 | 12 |
| 167 | O 31 | −0.0152 −0.0130 −0.0000 | 2.31 | 11.240 | 12 |
| 168 | O 31 | −0.0037 −0.0006 −0.0197 | 2.05 | 10.392 | 12 |
| 169 | O 33 | −0.0128 0.0153 0.0001 | 0.77 | 3.720 | 12 |
| 170 | O 33 | −0.0152 −0.0130 −0.0000 | 1.76 | 8.985 | 12 |
| 171 | O 33 | −0.0037 −0.0006 −0.0197 | 8.43 | 42.945 | 12 |
| 172 | O 35 | −0.0128 0.0153 0.0001 | 2.70 | 13.344 | 12 |
| 173 | O 35 | −0.0152 −0.0130 −0.0000 | 1.25 | 6.167 | 12 |
| 174 | O 35 | −0.0037 −0.0006 −0.0197 | 5.86 | 28.891 | 12 |
| 175 | O 37 | −0.0128 0.0153 0.0001 | 1.03 | 5.344 | 12 |
| 176 | O 37 | −0.0152 −0.0130 −0.0000 | 1.35 | 6.541 | 12 |
| 177 | O 37 | −0.0037 −0.0006 −0.0197 | 8.61 | 42.254 | 12 |
| 178 | O 39 | −0.0128 0.0153 0.0001 | 1.14 | 6.055 | 12 |
| 179 | O 39 | −0.0152 −0.0130 −0.0000 | 1.62 | 8.032 | 12 |
| 180 | O 39 | −0.0037 −0.0006 −0.0197 | 6.97 | 34.632 | 12 |
| 181 | O 41 | −0.0128 0.0153 0.0001 | 5.49 | 26.964 | 12 |
| 182 | O 41 | −0.0152 −0.0130 −0.0000 | 2.41 | 11.955 | 12 |
| 183 | O 41 | −0.0037 −0.0006 −0.0197 | 1.38 | 6.943 | 12 |
| 184 | O 43 | −0.0128 0.0153 0.0001 | 1.95 | 9.837 | 12 |
| 185 | O 43 | −0.0152 −0.0130 −0.0000 | 6.45 | 32.663 | 12 |
| 186 | O 43 | −0.0037 −0.0006 −0.0197 | 1.11 | 5.588 | 12 |
| 187 | O 45 | −0.0128 0.0153 0.0001 | 6.19 | 30.731 | 12 |
| 188 | O 45 | −0.0152 −0.0130 −0.0000 | 2.52 | 12.436 | 12 |
| 189 | O 45 | −0.0037 −0.0006 −0.0197 | 1.04 | 5.128 | 12 |
| 190 | O 47 | −0.0128 0.0153 0.0001 | 2.62 | 12.693 | 12 |
| 191 | O 47 | −0.0152 −0.0130 −0.0000 | 2.64 | 13.455 | 12 |
| 192 | O 47 | −0.0037 −0.0006 −0.0197 | 5.16 | 25.704 | 12 |
| 193 | O 49 | −0.0128 0.0153 0.0001 | 1.72 | 8.611 | 12 |
| 194 | O 49 | −0.0152 −0.0130 −0.0000 | 6.65 | 33.157 | 12 |
| 195 | O 49 | −0.0037 −0.0006 −0.0197 | 0.98 | 5.189 | 12 |
| 196 | O 51 | −0.0128 0.0153 0.0001 | 0.94 | 4.484 | 12 |
| 197 | O 51 | −0.0152 −0.0130 −0.0000 | 7.32 | 36.619 | 12 |
| 198 | O 51 | −0.0037 −0.0006 −0.0197 | 0.88 | 4.408 | 12 |
| 199 | O 53 | −0.0128 0.0153 0.0001 | 6.62 | 33.822 | 12 |
| 200 | O 53 | −0.0152 −0.0130 −0.0000 | 2.44 | 12.260 | 12 |
| 201 | O 53 | −0.0037 −0.0006 −0.0197 | 0.95 | 4.937 | 12 |
| 202 | O 55 | −0.0128 0.0153 0.0001 | 2.82 | 13.898 | 12 |
| 203 | O 55 | −0.0152 −0.0130 −0.0000 | 2.23 | 11.087 | 12 |
| 204 | O 55 | −0.0037 −0.0006 −0.0197 | 5.60 | 28.141 | 12 |
| 205 | Sr 57 | −0.0128 0.0153 0.0001 | 1.42 | 7.092 | 12 |
| 206 | Sr 57 | −0.0152 −0.0130 −0.0000 | 1.64 | 8.191 | 12 |
| 207 | Sr 57 | −0.0037 −0.0006 −0.0197 | 1.28 | 6.560 | 12 |
| 208 | Sr 59 | −0.0128 0.0153 0.0001 | 1.29 | 6.474 | 12 |
| 209 | Sr 59 | −0.0152 −0.0130 −0.0000 | 1.56 | 7.806 | 12 |
| 210 | Sr 59 | −0.0037 −0.0006 −0.0197 | 1.21 | 6.084 | 12 |
| 211 | Sr 61 | −0.0128 0.0153 0.0001 | 1.12 | 5.354 | 12 |
| 212 | Sr 61 | −0.0152 −0.0130 −0.0000 | 1.21 | 6.272 | 12 |
| 213 | Sr 61 | −0.0037 −0.0006 −0.0197 | 1.20 | 5.563 | 12 |
| 214 | Mo 63 | −0.0128 0.0153 0.0001 | 13.04 | 65.309 | 12 |
| 215 | Mo 63 | −0.0152 −0.0130 −0.0000 | 12.55 | 62.987 | 12 |
| 216 | Mo 63 | −0.0037 −0.0006 −0.0197 | 11.34 | 56.019 | 12 |
| 217 | Mo 65 | −0.0128 0.0153 0.0001 | 12.57 | 62.581 | 12 |
| 218 | Mo 65 | −0.0152 −0.0130 −0.0000 | 11.85 | 58.644 | 12 |
| 219 | Mo 65 | −0.0037 −0.0006 −0.0197 | 11.31 | 55.695 | 12 |
| 220 | Mo 67 | −0.0128 0.0153 0.0001 | 11.75 | 59.173 | 12 |
| 221 | Mo 67 | −0.0152 −0.0130 −0.0000 | 11.73 | 58.321 | 12 |
| 222 | Mo 67 | −0.0037 −0.0006 −0.0197 | 13.18 | 67.006 | 12 |
| 223 | Mo 69 | −0.0128 0.0153 0.0001 | 11.71 | 58.001 | 12 |
| 224 | Mo 69 | −0.0152 −0.0130 −0.0000 | 11.37 | 57.427 | 12 |
| 225 | Mo 69 | −0.0037 −0.0006 −0.0197 | 12.46 | 62.752 | 12 |
| 226 | Mo 71 | −0.0128 0.0153 0.0001 | 11.90 | 58.925 | 12 |
| 227 | Mo 71 | −0.0152 −0.0130 −0.0000 | 12.12 | 60.727 | 12 |
| 228 | Mo 71 | −0.0037 −0.0006 −0.0197 | 12.55 | 62.018 | 12 |
| 229 | Mo 73 | −0.0128 0.0153 0.0001 | 12.28 | 61.750 | 12 |
| 230 | Mo 73 | −0.0152 −0.0130 −0.0000 | 12.28 | 61.819 | 12 |
| 231 | Mo 73 | −0.0037 −0.0006 −0.0197 | 11.03 | 55.935 | 12 |
| 232 | Mo 75 | −0.0128 0.0153 0.0001 | 11.59 | 58.932 | 12 |
| 233 | Mo 75 | −0.0152 −0.0130 −0.0000 | 11.05 | 54.736 | 12 |
| 234 | Mo 75 | −0.0037 −0.0006 −0.0197 | 12.68 | 62.652 | 12 |
| 235 | Sn 77 | −0.0128 0.0153 0.0001 | 4.97 | 24.443 | 12 |
| 236 | Sn 77 | −0.0152 −0.0130 −0.0000 | 5.11 | 25.439 | 12 |
| 237 | Sn 77 | −0.0037 −0.0006 −0.0197 | 5.76 | 28.699 | 12 |
| 238 | Sn 79 | −0.0128 0.0153 0.0001 | 4.65 | 23.773 | 12 |
| 239 | Sn 79 | −0.0152 −0.0130 −0.0000 | 5.33 | 26.253 | 12 |
| 240 | Sn 79 | −0.0037 −0.0006 −0.0197 | 5.35 | 26.564 | 12 |

## The run that the report quotes

```
DAV:   6    -0.109591412761E+04   -0.70184E-03   -0.13009E-02 12624   0.442E-01    0.474E-01
DAV:   7    -0.109591378561E+04    0.34201E-03   -0.45757E-03 11928   0.323E-01    0.373E-01
DAV:   8    -0.109591380702E+04   -0.21409E-04   -0.12114E-03 12232   0.136E-01    0.704E-02
DAV:   9    -0.109591382694E+04   -0.19922E-04   -0.32781E-04 11816   0.793E-02    0.882E-02
DAV:  10    -0.109591383502E+04   -0.80861E-05   -0.94389E-05  9640   0.298E-02    0.437E-02
DAV:  11    -0.109591383291E+04    0.21180E-05   -0.29757E-05  6856   0.264E-02    0.146E-02
DAV:  12    -0.109591383251E+04    0.39449E-06   -0.10460E-05  5952   0.205E-02
   1 F= -.10959138E+04 E0= -.10959138E+04  d E =-.149831E-18
```

```
  FREE ENERGIE OF THE ION-ELECTRON SYSTEM (eV)
  ---------------------------------------------------
  free  energy   TOTEN  =     -1095.91383251 eV

  energy  without entropy=    -1095.91383251  energy(sigma->0) =    -1095.91383251
 POSITION                                       TOTAL-FORCE (eV/Angst)
 -----------------------------------------------------------------------------------
      8.56634     -3.26256      8.47025        -0.011103      0.004840     -0.023668
      9.74109      3.56151      8.50093        -0.007000      0.008102     -0.019727
      7.80407      4.76875      6.67037        -0.001216      0.023269      0.001249
      6.62931     -2.05532      6.63969         0.000260     -0.003927     -0.001420
      9.02078     -3.62328      1.90783        -0.001363     -0.004098      0.013831
     10.19554      3.20079      1.93851        -0.001648     -0.004610      0.016617
      6.54325      3.20747     13.30422        -0.001460     -0.000339      0.000503
     13.40452      3.24017     13.28110        -0.002862      0.001462      0.002871
      6.89141      0.85240      5.15855        -0.000298     -0.003664      0.005551
     13.75269      0.88510      5.13543         0.001578     -0.008317      0.015674
      7.53946     -2.25971     -0.02190        -0.004069      0.000166      0.003377
      8.71422      4.56436      0.00878        -0.001011     -0.002627      0.005918
      1.35311      1.11934      0.25476         0.008782     -0.001933      0.001914
      8.21438      1.15204      0.23164         0.004315     -0.001703      0.000766
     10.24461     -1.45448      0.34466        -0.004563     -0.003587      0.000740
      3.38333     -1.48718      0.36778        -0.000383      0.000870      0.000103
      8.15763      0.84656     13.86877         0.000939     -0.000374      0.001104
     15.01891      0.87927     13.84565         0.004994      0.010106      0.012945
      8.21405     -4.32345      5.81230        -0.003425     -0.000678      0.002290
      9.38881      2.50062      5.84298        -0.002421      0.002509     -0.001236
      8.98280     -1.46878     10.79585        -0.002793      0.000553     -0.003042
     10.15756      5.35529     10.82653        -0.082647      0.172943     -0.176178
     10.62567     -3.63922     10.64601         0.002245      0.009720      0.000026
     11.80043      3.18485     10.67669         0.006686     -0.000100     -0.000567
      6.10841      2.95862      1.07304        -0.000745      0.004230      0.005603
      4.93365     -3.86545      1.04236        -0.001496      0.008245      0.009419
      8.53212     -5.47916     10.19264        -0.103595     -0.090687     -0.094727
      9.70688      1.34491     10.22332        -0.001766     -0.003157     -0.007280
     11.39885     -1.32033      3.52472         0.000539      0.000808      0.002629
      4.53757     -1.35303      3.54783        -0.001104      0.001546      0.004325
      2.65205      0.78948      3.59717         0.001382      0.000809      0.002448
      9.51332      0.82218      3.57405         0.001409      0.002731      0.001216
     10.59875     -0.36709      5.99516         0.005836      0.001234      0.006283
      3.73748     -0.39980      6.01828        -0.001482      0.000626      0.012279
     11.59778     -1.32390      9.08053         0.005037      0.007624     -0.015765
      4.73650     -1.35660      9.10364         0.000445      0.007189     -0.018385
      9.33665      6.55601      8.35742        -0.155891     -0.155117     -0.863860
      8.16189     -0.26806      8.32674        -0.000810      0.001392     -0.007645
      9.47452      3.06359     12.48045        -0.003327     -0.004914      0.009049
      8.29977     -3.76048     12.44977         0.000181      0.007090      0.004904
      6.93782      0.57357     10.65744         0.004244     -0.001376     -0.003842
     13.79909      0.60627     10.63432         0.116964     -0.056784     -0.170691
      7.76401      3.04132      3.48145         0.000875      0.000847      0.003098
      6.58926     -3.78275      3.45077         0.000253     -0.000390      0.003623
      4.90817      2.50156      4.14869        -0.002825      0.001256      0.003700
     11.76945      2.53427      4.12558         0.000350      0.000957      0.003881
      6.41239      0.60539      2.44071         0.001157     -0.004404      0.003068
     13.27367      0.63810      2.41760         0.001984     -0.001854      0.007579
      8.75663     -1.98689      4.30960        -0.002911     -0.002907      0.000018
      9.93139      4.83718      4.34028        -0.001058      0.001477      0.001560
      7.20250      2.28886      7.77020        -0.000208     -0.000271     -0.002095
      6.02775     -4.53521      7.73951        -0.013584     -0.035358      0.013785
      7.77070      3.76736     10.41765        -0.011520      0.000819     -0.008230
      6.59595     -3.05671     10.38697        -0.000557      0.004973     -0.006738
     11.78971     -1.17051     11.84696        -0.000727     -0.004541     -0.001822
      4.92843     -1.20321     11.87007         0.007002     -0.005942     -0.002041
      6.84714      5.29565      1.40616         0.000390      0.001857     -0.010070
      5.67238     -1.52842      1.37548        -0.000334     -0.000347     -0.006652
      5.82963      0.88984     12.90020        -0.006053     -0.003367     -0.003551
     12.69091      0.92254     12.87709         0.013236     -0.004323     -0.013403
     12.69969      0.18441      7.31894        -0.048353     -0.001509     -0.018510
      5.83842      0.15171      7.34206         0.004197     -0.002777      0.009129
      8.50524      3.28645      7.20297         0.007023     -0.027676      0.006783
      7.33048     -3.53762      7.17229         0.033146      0.033295      0.001588
      9.14288     -2.84952      0.28630         0.005383     -0.001387     -0.000773
     10.31764      3.97455      0.31698         0.001233     -0.003281     -0.005189
      9.62399      6.88338     10.00009         0.248268      0.115925      1.310766
      8.45290      0.05995      9.98906        -0.004285      0.000845      0.006994
     11.84031     -2.27150     10.51146         0.003513     -0.007738      0.013460
      4.97903     -2.30421     10.53458        -0.016069     -0.000867      0.016529
     10.04237     -0.70838      4.38950         0.006575     -0.001838     -0.008381
      3.18110     -0.74108      4.41262         0.007109     -0.004213     -0.019056
      9.26492      2.22598     14.05755         0.000768      0.008786     -0.015665
      8.09017     -4.59809     14.02687        -0.008106     -0.008253     -0.026290
      6.49227      1.75154      3.74160        -0.004355      0.004307     -0.000363
      5.31751     -5.07253      3.71092        -0.007820      0.006866     -0.009968
      8.60387     -3.45845     10.49371        -0.002734     -0.039489      0.012842
      9.77863      3.36562     10.52439         0.017997      0.039618      0.023658
      8.59185     -3.97726      3.83633         0.003705      0.007852     -0.009477
      9.76660      2.84681      3.86701        -0.000025      0.002979     -0.009391
 -----------------------------------------------------------------------------------
    total drift:                               -0.001831      0.011718      0.011082
```

## Frequencies at the wave vectors that the supercell holds, in THz

(0.500, 0.500, 0.000): 0.40 0.88 0.95 1.12 1.45 1.66 1.75 1.81 1.92 2.02 2.11 2.29 2.45 2.52 2.70 2.76 2.84 2.88 2.98 3.08 3.17 3.29 3.32 3.51 3.62 3.78 3.82 3.95 4.10 4.21 4.30 4.51 4.63 4.72 4.77 4.87 4.94 5.15 5.19 5.28 5.42 5.56 5.64 5.81 6.01 6.14 6.28 6.47 6.60 6.66 6.88 6.96 7.31 7.51 7.65 8.04 8.32 8.60 8.72 8.86 8.96 8.99 9.21 9.26 9.38 9.47 9.75 9.89 9.98 10.00 10.19 10.24 10.47 10.48 10.57 10.71 10.81 10.85 10.99 11.03 11.23 11.26 11.40 11.47 11.89 12.05 12.57 12.99 13.36 13.43 13.82 14.09 21.71 21.95 22.62 23.49 23.94 24.62 24.67 25.00 25.23 25.46 25.60 25.84 26.35 26.63 26.76 27.20 27.35 27.58 28.12 28.39 28.42 28.68 28.83 29.08 29.27 29.32 29.57 29.71

Further known sources of error: the phonons' missing dipole–dipole term.
